# A shear to the peak of the stress for S267: BaEuZnBr6

Its self-consistent runs, the preliminary ones and those for corrections included. Energies and band edges depend on the cutoff and k-points, and different programs and functionals share no zero. A gap that is reported also takes in k-points off these meshes
| Program | Functional | Cutoff (eV) | Cell | Å³/atom | k-points | Energy (eV) | Band edges on its mesh (eV) | Pressure (GPa) | Largest force (eV/Å) |
| --- | --- | --- | --- | --- | --- | --- | --- | --- | --- |
| Our DFT code | r2scan+rvv10 (spin) | 500 | Ba2Eu2Zn2Br12 | 32.794 | 10 | −69661.83986 | 6.1262 7.2660 | −0.035 | 0.0204 |
| Our DFT code | r2scan+rvv10 (spin) | 500 | Ba2Eu2Zn2Br12 | 32.750 | 10 | −69661.84006 | 6.1344 7.2849 | 0.001 | 0.0085 |
| Our DFT code | r2scan+rvv10 (spin) | 500 | Ba2Eu2Zn2Br12 | 32.750 | 38 | −69661.84056 | 6.1350 7.2848 | 0.001 | 0.0084 |
| Our DFT code | r2scan+rvv10 (spin) | 500 | Ba2Eu2Zn2Br12 | 32.750 | 18 | −69661.83778 | 6.1352 7.2875 | −0.000 | 0.0009 |
| Our DFT code | r2scan+rvv10 (spin) | 500 | Ba2Eu2Zn2Br12 | 33.078 | 18 | −69661.83166 | 6.0223 7.1783 | −0.244 | 0.0013 |
| Our DFT code | r2scan+rvv10 (spin) | 500 | Ba2Eu2Zn2Br12 | 33.078 | 18 | −69661.83107 | 6.0170 7.1777 | −0.247 | 0.0012 |
| Our DFT code | r2scan+rvv10 (spin) | 500 | Ba2Eu2Zn2Br12 | 33.078 | 18 | −69661.83084 | 6.0228 7.1566 | −0.224 | 0.0015 |
| Our DFT code | r2scan+rvv10 (spin) | 500 | Ba2Eu2Zn2Br12 | 32.750 | 18 | −69661.83523 | 6.1381 7.2955 | 0.021 | 0.0017 |
| Our DFT code | r2scan+rvv10 (spin) | 500 | Ba2Eu2Zn2Br12 | 32.750 | 18 | −69661.83600 | 6.1395 7.2856 | −0.010 | 0.0013 |
| Our DFT code | r2scan+rvv10 (spin) | 500 | Ba2Eu2Zn2Br12 | 32.745 | 18 | −69661.83787 | 6.1369 7.2921 | −0.001 | 0.0021 |
| Our DFT code | r2scan+rvv10 (spin) | 500 | Ba2Eu2Zn2Br12 | 32.728 | 18 | −69661.79728 | 6.1395 7.3035 | −0.007 | 0.0015 |
| Our DFT code | r2scan+rvv10 (spin) | 500 | Ba2Eu2Zn2Br12 | 32.726 | 18 | −69661.79733 | 6.1404 7.3014 | 0.001 | 0.0012 |
| Our DFT code | r2scan+rvv10 (spin) | 500 | Ba2Eu2Zn2Br12 | 32.702 | 18 | −69661.66914 | 6.1423 7.3048 | 0.036 | 0.0006 |
| Our DFT code | r2scan+rvv10 (spin) | 500 | Ba2Eu2Zn2Br12 | 32.774 | 18 | −69661.67063 | 6.1171 7.2840 | −0.000 | 0.0021 |
| Our DFT code | r2scan+rvv10 (spin) | 500 | Ba2Eu2Zn2Br12 | 32.824 | 18 | −69661.67330 | 6.1006 7.2790 | −0.017 | 0.0006 |
| Our DFT code | r2scan+rvv10 (spin) | 500 | Ba2Eu2Zn2Br12 | 32.927 | 18 | −69661.67295 | 6.0650 7.2631 | −0.064 | 0.0007 |
| Our DFT code | r2scan+rvv10 (spin) | 500 | Ba2Eu2Zn2Br12 | 32.828 | 18 | −69661.67588 | 6.0996 7.2867 | −0.013 | 0.0011 |
| Our DFT code | r2scan+rvv10 (spin) | 500 | Ba2Eu2Zn2Br12 | 32.823 | 18 | −69661.67643 | 6.1011 7.2909 | −0.008 | 0.0014 |
| Our DFT code | r2scan+rvv10 (spin) | 500 | Ba2Eu2Zn2Br12 | 32.812 | 18 | −69661.67687 | 6.1048 7.2968 | −0.003 | 0.0016 |
| Our DFT code | r2scan+rvv10 (spin) | 500 | Ba2Eu2Zn2Br12 | 32.893 | 18 | −69661.53457 | 6.0556 7.2429 | −0.061 | 0.0018 |
| Our DFT code | r2scan+rvv10 (spin) | 500 | Ba2Eu2Zn2Br12 | 32.821 | 18 | −69661.53371 | 6.0862 7.2568 | −0.010 | 0.0016 |
| Our DFT code | r2scan+rvv10 (spin) | 500 | Ba2Eu2Zn2Br12 | 32.805 | 18 | −69661.53384 | 6.0913 7.2632 | 0.001 | 0.0018 |
| Our DFT code | r2scan+rvv10 (spin) | 500 | Ba2Eu2Zn2Br12 | 32.797 | 18 | −69661.42072 | 6.0834 7.2432 | −0.112 | 0.0012 |
| Our DFT code | r2scan+rvv10 (spin) | 500 | Ba2Eu2Zn2Br12 | 32.725 | 18 | −69661.43177 | 6.1142 7.2739 | −0.002 | 0.0011 |
| Our DFT code | r2scan+rvv10 (spin) | 500 | Ba2Eu2Zn2Br12 | 32.708 | 18 | −69661.43185 | 6.1180 7.2811 | −0.000 | 0.0008 |
| Our DFT code | r2scan+rvv10 (spin) | 500 | Ba2Eu2Zn2Br12 | 32.699 | 18 | −69661.43189 | 6.1197 7.2855 | 0.001 | 0.0019 |
| Our DFT code | r2scan+rvv10 (spin) | 500 | Ba2Eu2Zn2Br12 | 32.809 | 18 | −69661.60937 | 6.1009 7.2809 | 0.005 | 0.0008 |
| Our DFT code | r2scan+rvv10 (spin) | 500 | Ba2Eu2Zn2Br12 | 32.813 | 18 | −69661.60962 | 6.0995 7.2806 | 0.001 | 0.0022 |
| Our DFT code | r2scan+rvv10 (spin) | 500 | Ba2Eu2Zn2Br12 | 32.801 | 18 | −69661.47344 | 6.0814 7.2511 | −0.105 | 0.0024 |
| Our DFT code | r2scan+rvv10 (spin) | 500 | Ba2Eu2Zn2Br12 | 32.785 | 18 | −69661.49229 | 6.0992 7.2600 | −0.005 | 0.0012 |
| Our DFT code | r2scan+rvv10 (spin) | 500 | Ba2Eu2Zn2Br12 | 32.767 | 18 | −69661.49147 | 6.1069 7.2640 | 0.002 | 0.0021 |
| Our DFT code | r2scan+rvv10 (spin) | 500 | Ba2Eu2Zn2Br12 | 32.768 | 18 | −69661.49120 | 6.1075 7.2623 | 0.001 | 0.0007 |
| Our DFT code | r2scan+rvv10 (spin) | 500 | Ba2Eu2Zn2Br12 | 32.771 | 18 | −69661.49099 | 6.1075 7.2586 | −0.001 | 0.0019 |
| Our DFT code | r2scan+rvv10 (spin) | 500 | Ba2Eu2Zn2Br12 | 32.809 | 18 | −69661.57251 | 6.0968 7.2720 | 0.002 | 0.0023 |
| Our DFT code | r2scan+rvv10 (spin) | 500 | Ba2Eu2Zn2Br12 | 32.809 | 18 | −69661.57239 | 6.0966 7.2718 | −0.000 | 0.0010 |
| Our DFT code | r2scan+rvv10 (spin) | 500 | Ba2Eu2Zn2Br12 | 32.789 | 18 | −69661.51726 | 6.0894 7.2591 | −0.069 | 0.0010 |
| Our DFT code | r2scan+rvv10 (spin) | 500 | Ba2Eu2Zn2Br12 | 32.780 | 18 | −69661.52626 | 6.1000 7.2607 | −0.007 | 0.0020 |
| Our DFT code | r2scan+rvv10 (spin) | 500 | Ba2Eu2Zn2Br12 | 32.761 | 18 | −69661.52561 | 6.1078 7.2653 | 0.000 | 0.0013 |
| Our DFT code | r2scan+rvv10 (spin) | 500 | Ba2Eu2Zn2Br12 | 32.757 | 18 | −69661.52552 | 6.1091 7.2662 | −0.000 | 0.0006 |
